# Carrier masses: K2TlAgHg2Sb6O18, polymorph F1-15

The nominal charges in K2TlAgHg2Sb6O18 are K +1, Tl +1, Ag +1, Hg +1, Sb +5 and O -2.

Band edges (VASP, r²SCAN without spin–orbit coupling; interpolated by BoltzTraP2)
| State | Share that it stands for at 300 K | k-points | Valence top (eV) | Conduction bottom (eV) | Gap (eV) | Fit's miss at held-out points (meV) |
| --- | --- | --- | --- | --- | --- | --- |
| F1-15 | 1.00 | 83 | 4.207 | 5.958 | 1.750 | 1.1 |

Effective masses at 300 K and a net doping of 10¹⁷ per cm³, in mₑ (BoltzTraP2; the conductivity mass is the harmonic mean of three perpendicular axes; k and [u v w], a lattice direction within 8°, refer to the cell that was run, which may be oblique and unlike the conventional one, and directions in round brackets are Cartesian in its frame; ± is the largest change with a tenth of the k-points left out)
| State | Carriers | Edge's character in the run that relaxed the cell | Edge at k | Valleys there, with spin | Band's width (eV) | Conductivity mass | Lightest | Heaviest | Density-of-states mass |
| --- | --- | --- | --- | --- | --- | --- | --- | --- | --- |
| F1-15 | holes | O p 44%, Ag d 21%, Hg s 16% | (0.5, 0.5, 0) | 2 | 0.26 | 3.26 ± 0.02 | 1.7 along (0.98, −0.20, −0.07) | 16 along (0.04, −0.14, 0.99) | 3.0 |
| F1-15 | electrons | Sb s 45%, O p 28%, O s 14% | (0, 0, 0) | 2 | 0.82 | 0.590 ± 0.007 | 0.49 along (0.94, −0.20, −0.28) | 0.81 along [1 1 1] | 0.59 |

The undoped crystal, with the gap for atoms at rest widened by 1.51 eV, as the dielectric-dependent hybrid of r²SCAN widens it
| State | T (K) | Gap (eV) | N_c (per cm³) | N_v (per cm³) | Carriers of each kind (per cm³) |
| --- | --- | --- | --- | --- | --- |
| F1-15 | 300 | 3.26 | 1.1×10¹⁹ | 1.3×10²⁰ | 1.7×10⁻⁸ |
| F1-15 | 600 | 3.26 | 3.3×10¹⁹ | 3.6×10²⁰ | 2.3×10⁶ |
| F1-15 | 900 | 3.26 | 6.3×10¹⁹ | 6.2×10²⁰ | 1.5×10¹¹ |

The doped crystal at 300 K with one time between collisions (none for a conductivity mass over 3, and no Hall factor across an axis with such a mass)
| State | Carriers | Hall factor at 10¹⁷, for a field along the lightest, middle and heaviest axes |
| --- | --- | --- |
| F1-15 | electrons | 1.00, 1.00, 1.00 |

No mobility from the Boltzmann equation
For holes: The holes' conductivity mass is over 3 electron masses, so they would go only about an atomic spacing between collisions, and band transport doesn't describe them.
For electrons: It would need the static permittivity and the elastic constants of this cell from DFT.

Wall time and hardware
VASP, r²SCAN, the density and the bands at 83 k-points, with their fit; 60 atoms; 19587 s on 16 CPUs (AMD EPYC)
BoltzTraP2, four fits of the bands with their transport sums; 60 atoms; 9 s on 4 CPUs (AMD EPYC)
BoltzTraP2, one fit with the sums for the Hall factor; 60 atoms; 8 s on 16 CPUs (AMD EPYC)
